# HSE06 under pressure for S1: Ba4SnW3O14

Its self-consistent runs, the preliminary ones and those for corrections included. Energies and band edges depend on the cutoff and k-points, and different programs and functionals share no zero. A gap that is reported also takes in k-points off these meshes
| Program | Functional | Cutoff (eV) | Cell | Å³/atom | k-points | Energy (eV) | Band edges on its mesh (eV) | Pressure (GPa) | Largest force (eV/Å) |
| --- | --- | --- | --- | --- | --- | --- | --- | --- | --- |
| Our DFT code | r2scan+rvv10 | 500 | Ba4Sn1W3O14 | 15.258 | 42 | −69049.03867 | 8.7247 11.7233 | −0.198 | 0.0006 |
| Our DFT code | r2scan+rvv10 | 500 | Ba4Sn1W3O14 | 15.411 | 42 | −69049.02821 | 8.5510 11.6002 | −0.723 | 0.0020 |
| Our DFT code | r2scan+rvv10 | 500 | Ba4Sn1W3O14 | 15.411 | 42 | −69049.02191 | 8.5855 11.5843 | −0.811 | 0.0024 |
| Our DFT code | r2scan+rvv10 | 500 | Ba4Sn1W3O14 | 15.411 | 42 | −69049.01740 | 8.5952 11.5664 | −1.022 | 0.0015 |
| Our DFT code | r2scan+rvv10 | 500 | Ba4Sn1W3O14 | 15.258 | 42 | −69049.03254 | 8.7390 11.7263 | −0.180 | 0.0013 |
| Our DFT code | r2scan+rvv10 | 500 | Ba4Sn1W3O14 | 14.956 | 42 | −69049.02161 | 9.0806 11.9810 | 0.993 | 0.0007 |
| Our DFT code | r2scan+rvv10 | 500 | Ba4Sn1W3O14 | 15.566 | 42 | −69049.00783 | 8.4001 11.4704 | −1.283 | 0.0016 |
| Our DFT code | hse06 | 500 | Ba4Sn1W3O14 | 15.258 | 12 | −68963.57394 | 8.3199 12.0442 |  |  |
| Our DFT code | r2scan+rvv10 | 500 | Ba4Sn1W3O14 | 14.956 | 12 | −69049.02160 | 9.0808 11.9809 |  |  |
| Our DFT code | r2scan+rvv10 | 500 | Ba4Sn1W3O14 | 15.258 | 12 | −69049.03866 | 8.7210 11.7233 |  |  |
| Our DFT code | r2scan+rvv10 | 500 | Ba4Sn1W3O14 | 15.566 | 11 | −69049.00768 | 8.4001 11.4704 |  |  |
| Our DFT code | hse06 | 500 | Ba4Sn1W3O14 | 14.956 | 12 | −68963.47882 | 8.7007 12.3146 |  |  |
| Our DFT code | hse06 | 500 | Ba4Sn1W3O14 | 15.258 | 12 | −68963.58434 | 8.3273 12.0600 |  |  |
| Our DFT code | hse06 | 500 | Ba4Sn1W3O14 | 15.566 | 12 | −68963.64303 | 7.9998 11.8099 |  |  |
